# A search for hops corrected by DFT for S1: Cs2SrRhCl7

Its self-consistent runs
| Program | Functional | Cutoff (eV) | Cell | Å³/atom | k-points | Energy (eV) | Pressure (GPa) | Largest force (eV/Å) |
| --- | --- | --- | --- | --- | --- | --- | --- | --- |
| VASP | r2scan+rvv10 (charge -1) | 600 | Cs16Sr8Rh8Cl57 | 29.156 | 1 | −1263.89161 | 0.764 | 0.1141 |
| VASP | r2scan+rvv10 (charge -1) | 600 | Cs16Sr8Rh8Cl57 | 29.156 | 1 | −1263.91733 | 0.725 | 0.0120 |
| VASP | r2scan+rvv10 (charge -1) | 600 | Cs16Sr8Rh8Cl57 | 29.156 | 1 | −1263.87892 | 0.768 | 0.1239 |
| VASP | r2scan+rvv10 (charge -1) | 600 | Cs16Sr8Rh8Cl57 | 29.156 | 1 | −1263.90377 | 0.730 | 0.0105 |
| VASP | r2scan+rvv10 (charge -1) | 600 | Cs16Sr8Rh8Cl57 | 29.156 | 1 | −1263.86410 | 0.531 | 0.0912 |
| VASP | r2scan+rvv10 (charge -1) | 600 | Cs16Sr8Rh8Cl57 | 29.156 | 1 | −1263.88448 | 0.467 | 0.0105 |
| VASP | r2scan+rvv10 (charge -1) | 600 | Cs16Sr8Rh8Cl57 | 29.156 | 1 | −1263.83289 | 0.484 | 0.0877 |
| VASP | r2scan+rvv10 (charge -1) | 600 | Cs16Sr8Rh8Cl57 | 29.156 | 1 | −1263.85516 | 0.438 | 0.0133 |
| VASP | r2scan+rvv10 (charge -1) | 600 | Cs16Sr8Rh8Cl57 | 29.156 | 1 | −1263.79093 | 0.636 | 0.1052 |
| VASP | r2scan+rvv10 (charge -1) | 600 | Cs16Sr8Rh8Cl57 | 29.156 | 1 | −1263.81129 | 0.581 | 0.0107 |
| VASP | r2scan+rvv10 (charge -1) | 600 | Cs16Sr8Rh8Cl57 | 29.156 | 1 | −1263.79101 | 0.639 | 0.1150 |
| VASP | r2scan+rvv10 (charge -1) | 600 | Cs16Sr8Rh8Cl57 | 29.156 | 1 | −1263.81184 | 0.582 | 0.0134 |
| VASP | r2scan+rvv10 (charge -1) | 600 | Cs16Sr8Rh8Cl57 | 29.156 | 1 | −1263.83123 | 0.729 | 0.1139 |
| VASP | r2scan+rvv10 (charge -1) | 600 | Cs16Sr8Rh8Cl57 | 29.156 | 1 | −1263.86125 | 0.708 | 0.0163 |
| VASP | r2scan+rvv10 (charge -1) | 600 | Cs16Sr8Rh8Cl57 | 29.156 | 1 | −1263.79255 | 0.591 | 0.0958 |
| VASP | r2scan+rvv10 (charge -1) | 600 | Cs16Sr8Rh8Cl57 | 29.156 | 1 | −1263.81024 | 0.545 | 0.0307 |
